# Phonons of S17 in DFT: KAsPo3

Calculated with VASP (r²SCAN+rVV10) and phonopy.

## The displacements

| Run | Atom | Displacement (Å) | Energy above the undisplaced cell (meV) | Restoring force over displacement (eV/Å²) | Electronic steps |
| --- | --- | --- | --- | --- | --- |
| 1 | K 1 | −0.0030 −0.0088 −0.0177 | 0.10 | 0.636 | 12 |
| 2 | K 1 | 0.0166 −0.0111 −0.0000 | 0.41 | 1.392 | 14 |
| 3 | K 1 | 0.0004 −0.0135 0.0148 | 0.54 | 1.646 | 12 |
| 4 | K 4 | −0.0030 −0.0088 −0.0177 | 0.28 | 1.812 | 12 |
| 5 | K 4 | 0.0166 −0.0111 −0.0000 | 0.26 | 1.080 | 12 |
| 6 | K 4 | 0.0004 −0.0135 0.0148 | 0.34 | 1.424 | 13 |
| 7 | As 7 | −0.0030 −0.0088 −0.0177 | 2.15 | 7.709 | 12 |
| 8 | As 7 | 0.0166 −0.0111 −0.0000 | 1.17 | 7.101 | 11 |
| 9 | As 7 | 0.0004 −0.0135 0.0148 | 1.39 | 8.188 | 13 |
| 10 | As 10 | −0.0030 −0.0088 −0.0177 | 2.20 | 8.114 | 14 |
| 11 | As 10 | 0.0166 −0.0111 −0.0000 | 0.86 | 7.005 | 12 |
| 12 | As 10 | 0.0004 −0.0135 0.0148 | 0.64 | 7.457 | 12 |
| 13 | Po 13 | −0.0030 −0.0088 −0.0177 | 0.09 | 3.680 | 12 |
| 14 | Po 13 | 0.0166 −0.0111 −0.0000 | 0.45 | 3.735 | 12 |
| 15 | Po 13 | 0.0004 −0.0135 0.0148 | 0.59 | 3.556 | 11 |
| 16 | Po 16 | −0.0030 −0.0088 −0.0177 | 0.13 | 4.150 | 14 |
| 17 | Po 16 | 0.0166 −0.0111 −0.0000 | 1.39 | 4.310 | 12 |
| 18 | Po 16 | 0.0004 −0.0135 0.0148 | 1.52 | 4.668 | 14 |
| 19 | Po 19 | −0.0030 −0.0088 −0.0177 | 1.23 | 3.319 | 12 |
| 20 | Po 19 | 0.0166 −0.0111 −0.0000 | 0.95 | 4.925 | 12 |
| 21 | Po 19 | 0.0004 −0.0135 0.0148 | 0.53 | 4.167 | 11 |
| 22 | Po 22 | −0.0030 −0.0088 −0.0177 | 0.73 | 4.039 | 13 |
| 23 | Po 22 | 0.0166 −0.0111 −0.0000 | 0.42 | 2.387 | 12 |
| 24 | Po 22 | 0.0004 −0.0135 0.0148 | 1.20 | 4.811 | 14 |
| 25 | Po 25 | −0.0030 −0.0088 −0.0177 | 0.64 | 5.553 | 13 |
| 26 | Po 25 | 0.0166 −0.0111 −0.0000 | −0.13 | 2.358 | 13 |
| 27 | Po 25 | 0.0004 −0.0135 0.0148 | 1.25 | 5.285 | 13 |
| 28 | Po 28 | −0.0030 −0.0088 −0.0177 | 0.84 | 2.789 | 12 |
| 29 | Po 28 | 0.0166 −0.0111 −0.0000 | 2.00 | 4.580 | 12 |
| 30 | Po 28 | 0.0004 −0.0135 0.0148 | 1.42 | 5.559 | 13 |
| 31 | K 1 | 0.0030 0.0088 0.0177 | 0.19 | 0.786 | 11 |
| 32 | K 1 | −0.0166 0.0111 0.0000 | 0.16 | 1.415 | 14 |
| 33 | K 1 | −0.0004 0.0135 −0.0148 | 0.12 | 1.585 | 13 |
| 34 | K 4 | 0.0030 0.0088 0.0177 | 0.43 | 1.774 | 13 |
| 35 | K 4 | −0.0166 0.0111 0.0000 | 0.18 | 1.111 | 11 |
| 36 | K 4 | −0.0004 0.0135 −0.0148 | 0.23 | 1.439 | 14 |
| 37 | As 7 | 0.0030 0.0088 0.0177 | 0.94 | 7.779 | 13 |
| 38 | As 7 | −0.0166 0.0111 0.0000 | 1.66 | 7.109 | 13 |
| 39 | As 7 | −0.0004 0.0135 −0.0148 | 1.83 | 7.944 | 12 |
| 40 | As 10 | 0.0030 0.0088 0.0177 | 1.03 | 8.123 | 12 |
| 41 | As 10 | −0.0166 0.0111 0.0000 | 1.93 | 7.005 | 12 |
| 42 | As 10 | −0.0004 0.0135 −0.0148 | 2.40 | 7.758 | 12 |
| 43 | Po 13 | 0.0030 0.0088 0.0177 | 1.38 | 3.772 | 13 |
| 44 | Po 13 | −0.0166 0.0111 0.0000 | 1.01 | 3.652 | 13 |
| 45 | Po 13 | −0.0004 0.0135 −0.0148 | 0.81 | 3.420 | 13 |
| 46 | Po 16 | 0.0030 0.0088 0.0177 | 1.53 | 4.223 | 12 |
| 47 | Po 16 | −0.0166 0.0111 0.0000 | 0.36 | 4.398 | 12 |
| 48 | Po 16 | −0.0004 0.0135 −0.0148 | 0.35 | 4.646 | 12 |
| 49 | Po 19 | 0.0030 0.0088 0.0177 | 0.12 | 3.405 | 14 |
| 50 | Po 19 | −0.0166 0.0111 0.0000 | 1.06 | 5.089 | 12 |
| 51 | Po 19 | −0.0004 0.0135 −0.0148 | 1.15 | 4.197 | 12 |
| 52 | Po 22 | 0.0030 0.0088 0.0177 | 0.88 | 3.907 | 12 |
| 53 | Po 22 | −0.0166 0.0111 0.0000 | 0.51 | 2.276 | 12 |
| 54 | Po 22 | −0.0004 0.0135 −0.0148 | 0.83 | 5.287 | 11 |
| 55 | Po 25 | 0.0030 0.0088 0.0177 | 1.59 | 5.691 | 14 |
| 56 | Po 25 | −0.0166 0.0111 0.0000 | 1.07 | 2.282 | 13 |
| 57 | Po 25 | −0.0004 0.0135 −0.0148 | 0.82 | 5.048 | 12 |
| 58 | Po 28 | 0.0030 0.0088 0.0177 | 0.27 | 2.748 | 11 |
| 59 | Po 28 | −0.0166 0.0111 0.0000 | −0.20 | 4.347 | 11 |
| 60 | Po 28 | −0.0004 0.0135 −0.0148 | 0.85 | 5.733 | 14 |

## The run that the report quotes

```
DAV:   8    -0.120317291101E+04   -0.54702E-04   -0.12031E-03  6160   0.498E-01    0.205E-02
DAV:   9    -0.120317296517E+04   -0.54160E-04   -0.63769E-04  6072   0.143E-01    0.109E-02
DAV:  10    -0.120317300219E+04   -0.37019E-04   -0.42339E-04  3888   0.917E-02    0.715E-03
DAV:  11    -0.120317301246E+04   -0.10270E-04   -0.11724E-04  3640   0.722E-02    0.539E-03
DAV:  12    -0.120317302022E+04   -0.77537E-05   -0.95966E-05  3272   0.390E-02    0.279E-03
DAV:  13    -0.120317302601E+04   -0.57974E-05   -0.57079E-05  3024   0.170E-02    0.240E-03
DAV:  14    -0.120317302612E+04   -0.10531E-06   -0.78607E-07  2584   0.958E-03
   1 F= -.12031730E+04 E0= -.12031730E+04  d E =-.131637E-18
```

```
  FREE ENERGIE OF THE ION-ELECTRON SYSTEM (eV)
  ---------------------------------------------------
  free  energy   TOTEN  =     -1203.17302612 eV

  energy  without entropy=    -1203.17302612  energy(sigma->0) =    -1203.17302612
 POSITION                                       TOTAL-FORCE (eV/Angst)
 -----------------------------------------------------------------------------------
      1.62540    -10.59056      2.77874        -0.001232      0.008002     -0.005175
      8.33690    -10.59710      2.78172        -0.002527      0.008509     -0.006039
      4.10419     -8.77413     -6.11083        -0.002663      0.008027     -0.006373
      6.19396     -9.24209     -2.45683        -0.001025      0.001820     -0.004254
      3.71517    -11.05852      6.43273        -0.002809      0.000132     -0.004020
     -0.51755     -9.23555     -2.45982        -0.002724     -0.000721     -0.004182
      0.10153     -4.58858     -3.73210         0.022343      0.010362      0.025974
      7.04137    -12.68320      5.13055         0.041876     -0.080995     -0.008365
      2.80865    -10.86023     -3.76200         0.021953      0.010152      0.021962
      7.77519    -14.88063      4.32135         0.021977      0.068306      0.178467
      5.07110     -8.60016      4.36895         0.018950     -0.020657      0.038946
      0.83838     -6.77718     -4.52360         0.018094     -0.020906      0.039347
      7.40989    -10.87803     -5.48974        -0.003626     -0.031565     -0.020675
      4.93110    -12.69446      3.39983        -0.007547     -0.025406     -0.019225
      2.22398     -6.42281      3.42973        -0.002471     -0.030503     -0.018558
      0.77432     -8.35683      5.73828        -0.066520     -0.013238     -0.056419
      5.96023    -12.81205     -3.18119        -0.030086      0.001971     -0.034804
      3.25311     -6.54040     -3.15129        -0.028546      0.003453     -0.034475
      4.01607     -9.80067      0.29190         0.006077      0.006785      0.027585
      1.30895     -3.52903      0.32180         0.008432      0.005021      0.027908
      6.72319    -16.07232      0.26199         0.003168      0.002638      0.018704
     -0.66923     -5.62633     -1.31312         0.006188      0.007386     -0.011665
      6.04227     -5.63287     -1.31014         0.008130      0.006991     -0.015227
      2.03788    -11.89798     -1.34302         0.000224      0.005072     -0.012017
      8.71080    -14.30844      1.84204         0.048379      0.001824     -0.086351
      6.00368     -8.03679      1.87194         0.029187     -0.012675     -0.024384
      1.77096     -6.21382     -7.02060         0.027557     -0.012507     -0.025320
      8.81825     -7.63353     -0.51513        -0.045378      0.032894      0.003666
      4.81386    -13.89864     -0.54802        -0.043653      0.029540      0.009490
      2.10674     -7.62699     -0.51811        -0.041730      0.030290      0.005477
 -----------------------------------------------------------------------------------
    total drift:                                0.007401      0.008257     -0.002642
```

## Frequencies at the wave vectors that the supercell holds, in THz

(−0.333, −0.333, −0.333): 0.59 0.72 0.80 0.97 1.01 1.10 1.25 1.32 1.39 1.44 1.62 1.68 1.77 1.87 2.00 2.08 2.22 2.48 2.82 2.95 3.17 3.20 3.34 3.54 3.69 4.79 5.09 5.37 5.58 7.51

Further known sources of error: the phonons' missing dipole–dipole term.
